# Phonons of S4 in DFT: Be6Si2SeCl24

Calculated with VASP (r²SCAN+rVV10) and phonopy.

## The displacements

| Run | Atom | Displacement (Å) | Energy above the undisplaced cell (meV) | Restoring force over displacement (eV/Å²) | Electronic steps |
| --- | --- | --- | --- | --- | --- |
| 1 | Be 1 | 0.0085 −0.0181 −0.0001 | 1.82 | 8.050 | 11 |
| 2 | Be 1 | 0.0133 0.0150 0.0000 | 1.69 | 8.534 | 11 |
| 3 | Be 1 | 0.0007 0.0039 0.0196 | 2.12 | 9.631 | 11 |
| 4 | Be 3 | 0.0085 −0.0181 −0.0001 | 1.56 | 7.632 | 12 |
| 5 | Be 3 | 0.0133 0.0150 0.0000 | 1.59 | 7.761 | 11 |
| 6 | Be 3 | 0.0007 0.0039 0.0196 | 2.18 | 11.230 | 11 |
| 7 | Be 5 | 0.0085 −0.0181 −0.0001 | 1.54 | 7.595 | 11 |
| 8 | Be 5 | 0.0133 0.0150 0.0000 | 1.70 | 8.824 | 11 |
| 9 | Be 5 | 0.0007 0.0039 0.0196 | 2.21 | 11.085 | 11 |
| 10 | Be 7 | 0.0085 −0.0181 −0.0001 | 1.58 | 7.925 | 12 |
| 11 | Be 7 | 0.0133 0.0150 0.0000 | 1.59 | 7.965 | 12 |
| 12 | Be 7 | 0.0007 0.0039 0.0196 | 2.23 | 11.265 | 12 |
| 13 | Be 9 | 0.0085 −0.0181 −0.0001 | 1.53 | 7.511 | 12 |
| 14 | Be 9 | 0.0133 0.0150 0.0000 | 1.53 | 7.807 | 11 |
| 15 | Be 9 | 0.0007 0.0039 0.0196 | 2.25 | 10.963 | 12 |
| 16 | Be 11 | 0.0085 −0.0181 −0.0001 | 1.51 | 8.319 | 11 |
| 17 | Be 11 | 0.0133 0.0150 0.0000 | 1.63 | 7.303 | 12 |
| 18 | Be 11 | 0.0007 0.0039 0.0196 | 2.12 | 10.032 | 11 |
| 19 | Si 13 | 0.0085 −0.0181 −0.0001 | 5.04 | 25.091 | 12 |
| 20 | Si 13 | 0.0133 0.0150 0.0000 | 5.27 | 26.038 | 12 |
| 21 | Si 13 | 0.0007 0.0039 0.0196 | 4.91 | 24.437 | 11 |
| 22 | Si 15 | 0.0085 −0.0181 −0.0001 | 4.98 | 24.850 | 11 |
| 23 | Si 15 | 0.0133 0.0150 0.0000 | 5.15 | 25.299 | 12 |
| 24 | Si 15 | 0.0007 0.0039 0.0196 | 5.24 | 25.829 | 12 |
| 25 | Cl 17 | 0.0085 −0.0181 −0.0001 | 1.08 | 4.876 | 12 |
| 26 | Cl 17 | 0.0133 0.0150 0.0000 | 1.49 | 8.080 | 11 |
| 27 | Cl 17 | 0.0007 0.0039 0.0196 | 1.82 | 9.505 | 11 |
| 28 | Cl 19 | 0.0085 −0.0181 −0.0001 | 0.70 | 5.191 | 12 |
| 29 | Cl 19 | 0.0133 0.0150 0.0000 | 0.67 | 3.586 | 11 |
| 30 | Cl 19 | 0.0007 0.0039 0.0196 | 1.05 | 5.334 | 11 |
| 31 | Cl 21 | 0.0085 −0.0181 −0.0001 | 1.20 | 6.492 | 11 |
| 32 | Cl 21 | 0.0133 0.0150 0.0000 | 0.70 | 3.578 | 11 |
| 33 | Cl 21 | 0.0007 0.0039 0.0196 | 1.42 | 7.299 | 11 |
| 34 | Cl 23 | 0.0085 −0.0181 −0.0001 | 1.25 | 6.366 | 11 |
| 35 | Cl 23 | 0.0133 0.0150 0.0000 | 0.71 | 3.905 | 11 |
| 36 | Cl 23 | 0.0007 0.0039 0.0196 | 1.23 | 7.073 | 11 |
| 37 | Cl 25 | 0.0085 −0.0181 −0.0001 | 1.66 | 7.925 | 12 |
| 38 | Cl 25 | 0.0133 0.0150 0.0000 | 3.59 | 18.774 | 12 |
| 39 | Cl 25 | 0.0007 0.0039 0.0196 | 1.01 | 5.403 | 12 |
| 40 | Cl 27 | 0.0085 −0.0181 −0.0001 | 0.49 | 1.738 | 11 |
| 41 | Cl 27 | 0.0133 0.0150 0.0000 | 0.57 | 3.394 | 11 |
| 42 | Cl 27 | 0.0007 0.0039 0.0196 | 2.34 | 12.355 | 12 |
| 43 | Cl 29 | 0.0085 −0.0181 −0.0001 | 1.55 | 7.814 | 11 |
| 44 | Cl 29 | 0.0133 0.0150 0.0000 | 1.31 | 6.569 | 11 |
| 45 | Cl 29 | 0.0007 0.0039 0.0196 | 0.70 | 3.368 | 11 |
| 46 | Cl 31 | 0.0085 −0.0181 −0.0001 | 0.47 | 2.523 | 11 |
| 47 | Cl 31 | 0.0133 0.0150 0.0000 | 1.84 | 9.570 | 11 |
| 48 | Cl 31 | 0.0007 0.0039 0.0196 | 0.76 | 3.139 | 11 |
| 49 | Cl 33 | 0.0085 −0.0181 −0.0001 | 1.30 | 6.571 | 12 |
| 50 | Cl 33 | 0.0133 0.0150 0.0000 | 1.96 | 9.538 | 11 |
| 51 | Cl 33 | 0.0007 0.0039 0.0196 | 1.39 | 6.278 | 11 |
| 52 | Cl 35 | 0.0085 −0.0181 −0.0001 | 1.34 | 6.624 | 11 |
| 53 | Cl 35 | 0.0133 0.0150 0.0000 | 1.95 | 9.654 | 11 |
| 54 | Cl 35 | 0.0007 0.0039 0.0196 | 1.23 | 6.238 | 11 |
| 55 | Cl 37 | 0.0085 −0.0181 −0.0001 | 1.26 | 6.193 | 11 |
| 56 | Cl 37 | 0.0133 0.0150 0.0000 | 0.75 | 3.725 | 11 |
| 57 | Cl 37 | 0.0007 0.0039 0.0196 | 1.48 | 7.250 | 11 |
| 58 | Cl 39 | 0.0085 −0.0181 −0.0001 | 1.33 | 6.602 | 12 |
| 59 | Cl 39 | 0.0133 0.0150 0.0000 | 0.71 | 3.639 | 11 |
| 60 | Cl 39 | 0.0007 0.0039 0.0196 | 1.47 | 7.723 | 11 |
| 61 | Cl 41 | 0.0085 −0.0181 −0.0001 | 1.65 | 7.973 | 11 |
| 62 | Cl 41 | 0.0133 0.0150 0.0000 | 3.58 | 18.608 | 11 |
| 63 | Cl 41 | 0.0007 0.0039 0.0196 | 0.99 | 5.173 | 11 |
| 64 | Cl 43 | 0.0085 −0.0181 −0.0001 | 1.81 | 9.079 | 12 |
| 65 | Cl 43 | 0.0133 0.0150 0.0000 | 1.19 | 5.972 | 11 |
| 66 | Cl 43 | 0.0007 0.0039 0.0196 | 1.78 | 8.957 | 11 |
| 67 | Cl 45 | 0.0085 −0.0181 −0.0001 | 1.50 | 7.895 | 11 |
| 68 | Cl 45 | 0.0133 0.0150 0.0000 | 0.51 | 2.262 | 11 |
| 69 | Cl 45 | 0.0007 0.0039 0.0196 | 2.69 | 13.436 | 11 |
| 70 | Cl 47 | 0.0085 −0.0181 −0.0001 | 1.33 | 6.984 | 11 |
| 71 | Cl 47 | 0.0133 0.0150 0.0000 | 0.43 | 2.387 | 12 |
| 72 | Cl 47 | 0.0007 0.0039 0.0196 | 2.53 | 12.524 | 12 |
| 73 | Cl 49 | 0.0085 −0.0181 −0.0001 | 1.54 | 7.770 | 11 |
| 74 | Cl 49 | 0.0133 0.0150 0.0000 | 1.86 | 9.269 | 11 |
| 75 | Cl 49 | 0.0007 0.0039 0.0196 | 1.59 | 7.276 | 11 |
| 76 | Cl 51 | 0.0085 −0.0181 −0.0001 | 1.50 | 7.277 | 11 |
| 77 | Cl 51 | 0.0133 0.0150 0.0000 | 1.99 | 9.685 | 11 |
| 78 | Cl 51 | 0.0007 0.0039 0.0196 | 1.18 | 5.619 | 11 |
| 79 | Cl 53 | 0.0085 −0.0181 −0.0001 | 0.94 | 4.497 | 11 |
| 80 | Cl 53 | 0.0133 0.0150 0.0000 | 1.27 | 6.557 | 11 |
| 81 | Cl 53 | 0.0007 0.0039 0.0196 | 1.02 | 4.748 | 12 |
| 82 | Cl 55 | 0.0085 −0.0181 −0.0001 | 1.45 | 6.748 | 11 |
| 83 | Cl 55 | 0.0133 0.0150 0.0000 | 0.62 | 2.734 | 11 |
| 84 | Cl 55 | 0.0007 0.0039 0.0196 | 1.47 | 8.050 | 11 |
| 85 | Cl 57 | 0.0085 −0.0181 −0.0001 | 1.44 | 6.858 | 12 |
| 86 | Cl 57 | 0.0133 0.0150 0.0000 | 1.38 | 7.401 | 12 |
| 87 | Cl 57 | 0.0007 0.0039 0.0196 | 0.62 | 2.952 | 11 |
| 88 | Cl 59 | 0.0085 −0.0181 −0.0001 | 1.56 | 7.858 | 11 |
| 89 | Cl 59 | 0.0133 0.0150 0.0000 | 1.17 | 5.633 | 11 |
| 90 | Cl 59 | 0.0007 0.0039 0.0196 | 1.77 | 9.341 | 11 |
| 91 | Cl 61 | 0.0085 −0.0181 −0.0001 | 2.88 | 12.770 | 12 |
| 92 | Cl 61 | 0.0133 0.0150 0.0000 | 0.54 | 3.702 | 11 |
| 93 | Cl 61 | 0.0007 0.0039 0.0196 | 0.52 | 2.904 | 11 |
| 94 | Cl 63 | 0.0085 −0.0181 −0.0001 | 1.52 | 7.793 | 11 |
| 95 | Cl 63 | 0.0133 0.0150 0.0000 | 1.25 | 6.302 | 11 |
| 96 | Cl 63 | 0.0007 0.0039 0.0196 | 0.60 | 3.325 | 11 |
| 97 | Se 65 | 0.0085 −0.0181 −0.0001 | 2.60 | 15.242 | 12 |
| 98 | Se 65 | 0.0133 0.0150 0.0000 | 3.54 | 14.721 | 11 |
| 99 | Se 65 | 0.0007 0.0039 0.0196 | 3.44 | 17.097 | 11 |
| 100 | Be 1 | −0.0085 0.0181 0.0001 | 1.41 | 8.106 | 11 |
| 101 | Be 1 | −0.0133 −0.0150 −0.0000 | 1.63 | 8.054 | 11 |
| 102 | Be 1 | −0.0007 −0.0039 −0.0196 | 1.79 | 9.896 | 12 |
| 103 | Be 3 | −0.0085 0.0181 0.0001 | 1.49 | 7.626 | 11 |
| 104 | Be 3 | −0.0133 −0.0150 −0.0000 | 1.60 | 8.232 | 11 |
| 105 | Be 3 | −0.0007 −0.0039 −0.0196 | 2.26 | 11.021 | 11 |
| 106 | Be 5 | −0.0085 0.0181 0.0001 | 1.50 | 7.594 | 11 |
| 107 | Be 5 | −0.0133 −0.0150 −0.0000 | 1.72 | 8.321 | 11 |
| 108 | Be 5 | −0.0007 −0.0039 −0.0196 | 2.26 | 11.309 | 11 |
| 109 | Be 7 | −0.0085 0.0181 0.0001 | 1.60 | 7.962 | 11 |
| 110 | Be 7 | −0.0133 −0.0150 −0.0000 | 1.68 | 8.380 | 11 |
| 111 | Be 7 | −0.0007 −0.0039 −0.0196 | 2.23 | 11.019 | 11 |
| 112 | Be 9 | −0.0085 0.0181 0.0001 | 1.47 | 7.489 | 11 |
| 113 | Be 9 | −0.0133 −0.0150 −0.0000 | 1.52 | 7.453 | 12 |
| 114 | Be 9 | −0.0007 −0.0039 −0.0196 | 2.18 | 11.217 | 11 |
| 115 | Be 11 | −0.0085 0.0181 0.0001 | 1.83 | 8.404 | 12 |
| 116 | Be 11 | −0.0133 −0.0150 −0.0000 | 1.24 | 7.087 | 12 |
| 117 | Be 11 | −0.0007 −0.0039 −0.0196 | 1.98 | 10.496 | 12 |
| 118 | Si 13 | −0.0085 0.0181 0.0001 | 5.01 | 25.148 | 12 |
| 119 | Si 13 | −0.0133 −0.0150 −0.0000 | 5.42 | 27.422 | 12 |
| 120 | Si 13 | −0.0007 −0.0039 −0.0196 | 4.76 | 23.887 | 12 |
| 121 | Si 15 | −0.0085 0.0181 0.0001 | 4.96 | 24.844 | 12 |
| 122 | Si 15 | −0.0133 −0.0150 −0.0000 | 5.25 | 26.693 | 12 |
| 123 | Si 15 | −0.0007 −0.0039 −0.0196 | 4.99 | 25.317 | 11 |
| 124 | Cl 17 | −0.0085 0.0181 0.0001 | 0.87 | 4.839 | 11 |
| 125 | Cl 17 | −0.0133 −0.0150 −0.0000 | 1.82 | 8.493 | 12 |
| 126 | Cl 17 | −0.0007 −0.0039 −0.0196 | 1.87 | 8.944 | 11 |
| 127 | Cl 19 | −0.0085 0.0181 0.0001 | 1.37 | 5.188 | 11 |
| 128 | Cl 19 | −0.0133 −0.0150 −0.0000 | 0.74 | 3.471 | 12 |
| 129 | Cl 19 | −0.0007 −0.0039 −0.0196 | 1.11 | 5.487 | 11 |
| 130 | Cl 21 | −0.0085 0.0181 0.0001 | 1.38 | 6.413 | 11 |
| 131 | Cl 21 | −0.0133 −0.0150 −0.0000 | 0.75 | 3.613 | 11 |
| 132 | Cl 21 | −0.0007 −0.0039 −0.0196 | 1.58 | 7.749 | 11 |
| 133 | Cl 23 | −0.0085 0.0181 0.0001 | 1.32 | 6.450 | 11 |
| 134 | Cl 23 | −0.0133 −0.0150 −0.0000 | 0.84 | 3.814 | 11 |
| 135 | Cl 23 | −0.0007 −0.0039 −0.0196 | 1.51 | 6.685 | 11 |
| 136 | Cl 25 | −0.0085 0.0181 0.0001 | 1.56 | 8.118 | 12 |
| 137 | Cl 25 | −0.0133 −0.0150 −0.0000 | 3.63 | 17.292 | 12 |
| 138 | Cl 25 | −0.0007 −0.0039 −0.0196 | 1.16 | 5.412 | 11 |
| 139 | Cl 27 | −0.0085 0.0181 0.0001 | 0.20 | 1.723 | 11 |
| 140 | Cl 27 | −0.0133 −0.0150 −0.0000 | 0.79 | 3.417 | 11 |
| 141 | Cl 27 | −0.0007 −0.0039 −0.0196 | 2.85 | 13.560 | 11 |
| 142 | Cl 29 | −0.0085 0.0181 0.0001 | 1.60 | 7.964 | 11 |
| 143 | Cl 29 | −0.0133 −0.0150 −0.0000 | 1.31 | 6.582 | 12 |
| 144 | Cl 29 | −0.0007 −0.0039 −0.0196 | 0.62 | 3.270 | 11 |
| 145 | Cl 31 | −0.0085 0.0181 0.0001 | 0.54 | 2.530 | 11 |
| 146 | Cl 31 | −0.0133 −0.0150 −0.0000 | 2.11 | 10.207 | 11 |
| 147 | Cl 31 | −0.0007 −0.0039 −0.0196 | 0.49 | 3.115 | 11 |
| 148 | Cl 33 | −0.0085 0.0181 0.0001 | 1.32 | 6.506 | 11 |
| 149 | Cl 33 | −0.0133 −0.0150 −0.0000 | 1.96 | 10.089 | 12 |
| 150 | Cl 33 | −0.0007 −0.0039 −0.0196 | 1.10 | 6.179 | 12 |
| 151 | Cl 35 | −0.0085 0.0181 0.0001 | 1.32 | 6.678 | 11 |
| 152 | Cl 35 | −0.0133 −0.0150 −0.0000 | 1.82 | 9.229 | 12 |
| 153 | Cl 35 | −0.0007 −0.0039 −0.0196 | 1.29 | 6.368 | 12 |
| 154 | Cl 37 | −0.0085 0.0181 0.0001 | 1.19 | 6.077 | 11 |
| 155 | Cl 37 | −0.0133 −0.0150 −0.0000 | 0.74 | 3.671 | 11 |
| 156 | Cl 37 | −0.0007 −0.0039 −0.0196 | 1.52 | 7.752 | 11 |
| 157 | Cl 39 | −0.0085 0.0181 0.0001 | 1.32 | 6.680 | 11 |
| 158 | Cl 39 | −0.0133 −0.0150 −0.0000 | 0.76 | 3.694 | 11 |
| 159 | Cl 39 | −0.0007 −0.0039 −0.0196 | 1.52 | 7.246 | 11 |
| 160 | Cl 41 | −0.0085 0.0181 0.0001 | 1.57 | 8.090 | 11 |
| 161 | Cl 41 | −0.0133 −0.0150 −0.0000 | 3.56 | 17.072 | 11 |
| 162 | Cl 41 | −0.0007 −0.0039 −0.0196 | 1.08 | 5.196 | 11 |
| 163 | Cl 43 | −0.0085 0.0181 0.0001 | 1.77 | 8.844 | 11 |
| 164 | Cl 43 | −0.0133 −0.0150 −0.0000 | 1.19 | 5.949 | 11 |
| 165 | Cl 43 | −0.0007 −0.0039 −0.0196 | 1.74 | 8.651 | 11 |
| 166 | Cl 45 | −0.0085 0.0181 0.0001 | 1.62 | 7.760 | 11 |
| 167 | Cl 45 | −0.0133 −0.0150 −0.0000 | 0.41 | 2.338 | 12 |
| 168 | Cl 45 | −0.0007 −0.0039 −0.0196 | 2.88 | 14.427 | 11 |
| 169 | Cl 47 | −0.0085 0.0181 0.0001 | 1.44 | 6.875 | 11 |
| 170 | Cl 47 | −0.0133 −0.0150 −0.0000 | 0.50 | 2.335 | 11 |
| 171 | Cl 47 | −0.0007 −0.0039 −0.0196 | 2.66 | 13.450 | 11 |
| 172 | Cl 49 | −0.0085 0.0181 0.0001 | 1.54 | 7.620 | 11 |
| 173 | Cl 49 | −0.0133 −0.0150 −0.0000 | 1.94 | 9.707 | 11 |
| 174 | Cl 49 | −0.0007 −0.0039 −0.0196 | 1.32 | 7.247 | 11 |
| 175 | Cl 51 | −0.0085 0.0181 0.0001 | 1.43 | 7.394 | 11 |
| 176 | Cl 51 | −0.0133 −0.0150 −0.0000 | 1.80 | 9.270 | 11 |
| 177 | Cl 51 | −0.0007 −0.0039 −0.0196 | 1.06 | 5.622 | 11 |
| 178 | Cl 53 | −0.0085 0.0181 0.0001 | 0.85 | 4.434 | 11 |
| 179 | Cl 53 | −0.0133 −0.0150 −0.0000 | 1.34 | 6.504 | 12 |
| 180 | Cl 53 | −0.0007 −0.0039 −0.0196 | 0.90 | 4.881 | 11 |
| 181 | Cl 55 | −0.0085 0.0181 0.0001 | 1.31 | 7.053 | 11 |
| 182 | Cl 55 | −0.0133 −0.0150 −0.0000 | 0.46 | 2.670 | 11 |
| 183 | Cl 55 | −0.0007 −0.0039 −0.0196 | 1.65 | 7.569 | 11 |
| 184 | Cl 57 | −0.0085 0.0181 0.0001 | 1.22 | 6.461 | 11 |
| 185 | Cl 57 | −0.0133 −0.0150 −0.0000 | 1.63 | 7.682 | 12 |
| 186 | Cl 57 | −0.0007 −0.0039 −0.0196 | 0.56 | 2.951 | 11 |
| 187 | Cl 59 | −0.0085 0.0181 0.0001 | 1.55 | 7.704 | 11 |
| 188 | Cl 59 | −0.0133 −0.0150 −0.0000 | 1.10 | 5.705 | 11 |
| 189 | Cl 59 | −0.0007 −0.0039 −0.0196 | 1.92 | 9.050 | 11 |
| 190 | Cl 61 | −0.0085 0.0181 0.0001 | 2.47 | 13.986 | 11 |
| 191 | Cl 61 | −0.0133 −0.0150 −0.0000 | 0.95 | 3.707 | 11 |
| 192 | Cl 61 | −0.0007 −0.0039 −0.0196 | 0.64 | 2.905 | 11 |
| 193 | Cl 63 | −0.0085 0.0181 0.0001 | 1.63 | 7.935 | 11 |
| 194 | Cl 63 | −0.0133 −0.0150 −0.0000 | 1.28 | 6.369 | 12 |
| 195 | Cl 63 | −0.0007 −0.0039 −0.0196 | 0.71 | 3.278 | 11 |
| 196 | Se 65 | −0.0085 0.0181 0.0001 | 3.27 | 14.152 | 12 |
| 197 | Se 65 | −0.0133 −0.0150 −0.0000 | 2.23 | 14.190 | 11 |
| 198 | Se 65 | −0.0007 −0.0039 −0.0196 | 3.17 | 15.958 | 12 |

## The run that the report quotes

```
DAV:   6    -0.484605712706E+03    0.82216E-04   -0.10387E-03   592   0.635E-02    0.753E-02
DAV:   7    -0.484605679967E+03    0.32739E-04   -0.22487E-04   616   0.386E-02    0.364E-02
DAV:   8    -0.484605672011E+03    0.79551E-05   -0.12173E-04   608   0.259E-02    0.253E-02
DAV:   9    -0.484605668744E+03    0.32678E-05   -0.33293E-05   616   0.126E-02    0.136E-02
DAV:  10    -0.484605665425E+03    0.33185E-05   -0.34989E-06   424   0.633E-03    0.669E-03
DAV:  11    -0.484605663435E+03    0.19907E-05   -0.34334E-06   424   0.505E-03    0.411E-03
DAV:  12    -0.484605662829E+03    0.60545E-06   -0.13701E-06   400   0.415E-03
   1 F= -.48460566E+03 E0= -.48460566E+03  d E =-.166277E-13
```

```
  FREE ENERGIE OF THE ION-ELECTRON SYSTEM (eV)
  ---------------------------------------------------
  free  energy   TOTEN  =      -484.60566283 eV

  energy  without entropy=     -484.60566283  energy(sigma->0) =     -484.60566283
 POSITION                                       TOTAL-FORCE (eV/Angst)
 -----------------------------------------------------------------------------------
      8.32430     -2.37334     12.45702        -0.008059      0.008272     -0.008137
     10.25837      6.86653     12.48239        -0.007642      0.006448     -0.006677
      7.23302     -2.71214     10.04030        -0.002761      0.000381      0.005852
      9.16709      6.52773     10.06568        -0.000991      0.002549      0.005916
      6.10148     -3.19641      7.71640         0.000938     -0.000471     -0.004341
      8.03555      6.04346      7.74178         0.001053      0.003726     -0.000433
      6.90447      5.62752      5.41997        -0.001994      0.001272     -0.006102
      4.97040     -3.61235      5.39460         0.002314     -0.000045     -0.002309
      5.76432      5.34060      3.07733        -0.000186      0.002686     -0.005172
      3.83025     -3.89927      3.05195        -0.002428      0.002226     -0.003707
      9.32530     -2.97021      0.82230        -0.000906     -0.008179     -0.000737
      3.05446     -2.99625      0.82649        -0.003329     -0.010589      0.000015
     11.22962      1.89265      9.77503         0.002794      0.002812      0.007969
      4.95878      1.86661      9.77922        -0.007956     -0.000706      0.004783
      8.94979      1.04091      5.18917        -0.012804     -0.104275     -0.510970
      2.67828      1.01096      5.17376        -0.002172      0.001647     -0.008203
      9.18438     -0.55351     12.85609         0.001617      0.005862     -0.000802
      2.91353     -0.57955     12.86028         0.002278      0.006879     -0.000191
      3.51220      2.81704      0.06737         0.015358     -0.010782      0.001660
      9.78304      2.84308      0.06318         0.015893     -0.010499      0.000528
      6.42134     -1.92448     11.71417         0.004900     -0.002644      0.001523
      8.35541      7.31539     11.73955         0.004407     -0.002893      0.000846
      4.78203      6.14647     10.70810         0.004756      0.000314      0.006731
      2.84795     -3.09340     10.68272         0.004251      0.000249      0.006181
     10.28776      0.17989      9.28477         0.001079      0.002712      0.000803
      4.01692      0.15385      9.28896         0.004214      0.005944      0.002088
      5.88565      0.96949      2.02630         0.001155      0.006445      0.003180
     12.15650      0.99553      2.02211        -0.000978      0.007482      0.004504
      6.88886      1.51635     10.24407         0.003007     -0.000846     -0.002348
      0.61802      1.49031     10.24826        -0.001516     -0.000488     -0.003173
      5.21151     -4.77899     12.83950         0.008204      0.002116     -0.009084
      7.14559      4.46088     12.86487         0.007519      0.001804     -0.008391
      7.11040     -1.55887      8.36450        -0.000650      0.000647     -0.006420
      9.04448      7.68101      8.38988        -0.001747     -0.001031     -0.007015
      6.23022     -4.36270      9.36644        -0.002037     -0.000210      0.001469
      8.16429      4.87717      9.39181        -0.003379     -0.002619      0.001047
      6.11483      6.35157      7.15193        -0.000940      0.001375      0.001461
      4.18076     -2.88830      7.12655        -0.002115      0.001727      0.001614
      6.87693     -3.97511      6.00819        -0.000081      0.000219      0.005113
      8.81100      5.26476      6.03356         0.001777     -0.001731      0.004995
      7.99703     -0.67718      4.68357         0.058949      0.111575      0.062763
      1.72619     -0.70322      4.68777         0.002060      0.004124      0.001851
      4.88347      3.19420      8.26583         0.001385      0.001010     -0.002577
     11.15431      3.22023      8.26164        -0.000743      0.001308     -0.002897
      1.72234      1.82745      6.76057        -0.000693     -0.003874      0.003885
      7.99318      1.85349      6.75638        -0.115394      0.102904      0.226360
      3.99055      2.64623     11.40184         0.005538     -0.002633     -0.003221
     10.26140      2.67227     11.39764         0.004715     -0.003033     -0.003477
      6.75096      6.93238      3.91106         0.002102      0.000119     -0.004239
      4.81688     -2.30749      3.88569         0.000793     -0.000231     -0.006049
      5.93155      4.02463      4.60509        -0.005506     -0.000776      0.001286
      3.99747     -5.21524      4.57971        -0.004468     -0.000715     -0.000811
      8.18828     -3.55780      2.44173         0.000306      0.002431     -0.003931
     10.12235      5.68207      2.46711         0.001626      0.003206     -0.005464
      6.61990      5.03622      1.26742        -0.007974      0.001785      0.006105
      4.68583     -4.20365      1.24204        -0.006772      0.001414      0.005268
      9.45449     -0.97493      1.07027         0.002994      0.004997     -0.004375
      3.18365     -1.00097      1.07446         0.001956      0.006453     -0.003391
      2.64919      2.26703      3.58901        -0.001641     -0.002389      0.006800
      8.92003      2.29307      3.58482         0.002017     -0.105397      0.177503
      6.72175      1.38510     13.69492        -0.001220      0.014187     -0.000542
      8.65583     10.62497     13.72030        -0.000831      0.013945     -0.000795
     10.87773      0.68012      5.66186         0.067782     -0.008074      0.050516
      4.60689      0.65408      5.66606         0.003104     -0.002901      0.003065
      5.22263      0.48762      0.04051        -0.014509     -0.027950      0.011326
     11.49347      0.51366      0.03631        -0.018420     -0.029268      0.010975
 -----------------------------------------------------------------------------------
    total drift:                                0.004191     -0.000853     -0.003362
```

## Frequencies at the wave vectors that the supercell holds, in THz

(0.500, 0.500, 0.000): 0.73 1.00 1.09 1.22 1.26 1.33 1.41 1.44 1.49 1.54 1.59 1.63 1.79 1.87 1.92 1.99 2.03 2.09 2.13 2.17 2.18 2.32 2.40 2.45 2.53 2.63 2.69 2.72 3.02 3.20 3.46 3.58 3.68 3.77 3.89 4.14 4.20 4.46 4.55 4.60 4.75 4.76 4.80 4.86 4.93 5.00 5.10 5.33 5.47 5.82 5.86 5.94 6.17 6.33 6.40 6.51 6.52 6.54 6.62 6.69 6.75 6.93 7.05 8.14 8.39 9.24 9.38 9.76 9.91 10.04 10.54 11.06 11.56 11.66 11.75 12.43 12.46 12.47 12.58 12.83 14.23 14.78 16.01 17.01 17.06 17.42 17.48 17.68 17.84 17.89 17.95 18.18 18.40 18.58 18.70 18.98 19.71 20.09 20.83

Further known sources of error: the form of the fit or interpolation.
